# Inelastic neutron scattering: Dy3V3Pb2F32, polymorph F3

The nominal charges in Dy3V3Pb2F32 are Dy +3, V +5, Pb +4 and F -1.

Inelastic neutron scattering of polymorph F3: peaks of a powder's coherent one-phonon spectrum at 20 K, from the learned potential's phonons, averaged over Q from 2 to 10 1/Å
Polymorph F3's values are those of ordering F3-1 (P1, 40 atoms) alone. It stands for 100% of the weight at 300 K, which is its own and that of any other orderings that weren't calculated and are assigned to it. It is periodic, so disorder among the sites isn't included.
A peak is a bin, 1.29 meV wide, that stands over three combined standard errors above the dip between it and any higher one. The search starts after the first bin that lies wholly above 0.1 THz, and at most the ten highest are listed.
| Energy (meV) | THz | S (fm² per meV and atom) | Standard error of S over ten batches of directions |
| --- | --- | --- | --- |
| 7.1 | 1.72 | 0.2250 | ±0.0016 |
| 17.5 | 4.23 | 0.1336 | ±0.0016 |
| 22.7 | 5.48 | 0.0995 | ±0.0011 |
| 26.5 | 6.42 | 0.0656 | ±0.0008 |
| 34.3 | 8.30 | 0.0404 | ±0.0008 |
| 39.5 | 9.55 | 0.0667 | ±0.0009 |
| 48.6 | 11.74 | 0.0120 | ±0.0003 |
| 52.4 | 12.68 | 0.0224 | ±0.0003 |
| 56.3 | 13.62 | 0.0191 | ±0.0004 |
| 58.9 | 14.25 | 0.0188 | ±0.0003 |

Limits and warnings
The bars cover the sampling alone. Incoherent scattering, absorption, scattering by several phonons and the modes' widths are left out, as is which Q and E an instrument can reach.
With the force constants interpolated between the supercell's own wave vectors, F3 has imaginary modes down to 0.12i THz, which are left out of any sum that meets them. At q = (−1/14, 1/14, 1/7) in the conventional cell's reciprocal axes, interpolation gives 0.12i THz, and a supercell that holds that wave vector gives 0.26 THz. So that mode is an artefact of the interpolation.
In F3 44% of the rms force at 600 K isn't harmonic, so its values at that temperature and above are rough.
No separate long-range electric term is added to the phonons, so the splitting of longitudinal from transverse optical modes is missing at Γ and rough near it.
Neutrons are strongly absorbed by natural Dy, and that absorption is left out.

Wall time and hardware
The phonons, the pair distributions and the neutron spectra together, in the learned potential, for F3 (40 atoms in the cell): 20 s on one H100 and 20 CPU cores, both shared with up to five other calculations.
